# A search for the first reaction for F2-1: Mn2Zn3Cu2Ni2Cl18

Its self-consistent runs, the preliminary ones and those for corrections included. Energies and band edges depend on the cutoff and k-points, and different programs and functionals share no zero
| Program | Functional | Cutoff (eV) | Cell | Å³/atom | k-points | Energy (eV) | Pressure (GPa) | Largest force (eV/Å) |
| --- | --- | --- | --- | --- | --- | --- | --- | --- |
| VASP | r2scan+rvv10 (spin) | 500 | Cu1Cl2 | 23.128 | 25 | −24.36504 |  | 0.0871 |
| VASP | r2scan+rvv10 (spin) | 600 | Cu1Cl2 | 21.178 | 25 | −24.38651 | 0.010 | 0.0034 |
| VASP | r2scan+rvv10 (spin) | 600 | Cu1Cl2 | 21.162 | 25 | −24.38641 | 0.023 | 0.0008 |
| VASP | r2scan+rvv10 (spin) | 600 | Cu1Cl2 | 21.162 | 138 | −24.38654 | 0.097 | 0.0012 |
| VASP | r2scan+rvv10 | 500 | Cu1Cl2 | 21.162 | 41 | −24.13632 |  | 0.0253 |
| VASP | r2scan+rvv10 (spin) | 500 | Cu1Cl2 | 21.162 | 41 | −24.38835 |  | 0.0020 |
| VASP | r2scan+rvv10 (spin) | 500 | Cu2Cl4 | 21.162 | 34 | −48.74661 |  | 0.0020 |
| VASP | r2scan+rvv10 (spin) | 500 | Cu2Cl4 | 21.162 | 25 | −48.77505 |  | 0.0049 |
| VASP | r2scan+rvv10 (spin) | 500 | Cu2Cl4 | 21.162 | 32 | −48.78575 |  | 0.0073 |
| VASP | r2scan+rvv10 (spin) | 500 | Cu1Cl2 | 21.162 | 60 | −24.38833 |  | 0.0021 |
| VASP | r2scan+rvv10 (spin) | 500 | Cu2Cl4 | 21.162 | 37 | −48.75330 |  | 0.0093 |
| VASP | r2scan+rvv10 (spin) | 500 | Cu1Cl2 | 21.162 | 46 | −24.38836 |  | 0.0016 |
| VASP | r2scan+rvv10 (spin) | 600 | Cu2Cl4 | 21.162 | 58 | −48.78255 | 0.056 | 0.0100 |
| VASP | r2scan+rvv10 (spin) | 500 | Mn1Cl2 | 24.195 | 10 | −32.47869 |  | 0.0380 |
| VASP | r2scan+rvv10 (spin) | 600 | Mn1Cl2 | 22.569 | 8 | −32.50898 | 0.082 | 0.0157 |
| VASP | r2scan+rvv10 (spin) | 600 | Mn1Cl2 | 22.554 | 8 | −32.50902 | −0.001 | 0.0007 |
| VASP | r2scan+rvv10 (spin) | 500 | Mn2Cl4 | 22.554 | 13 | −64.99448 |  | 0.0136 |
| VASP | r2scan+rvv10 (spin) | 500 | Mn1Cl2 | 22.554 | 10 | −32.49601 |  | 0.0039 |
| VASP | r2scan+rvv10 (spin) | 500 | Mn2Cl4 | 22.554 | 8 | −64.99305 |  | 0.0037 |
| VASP | r2scan+rvv10 (spin) | 500 | Mn1Cl2 | 22.554 | 16 | −32.49589 |  | 0.0043 |
| VASP | r2scan+rvv10 (spin) | 500 | Mn2Cl4 | 22.554 | 21 | −64.99572 |  | 0.0138 |
| VASP | r2scan+rvv10 (spin) | 500 | Mn1Cl2 | 22.554 | 20 | −32.49610 |  | 0.0046 |
| VASP | r2scan+rvv10 (spin) | 500 | Mn4Cl8 | 22.554 | 13 | −129.99319 |  | 0.0294 |
| VASP | r2scan+rvv10 (spin) | 600 | Mn1Cl2 | 22.554 | 40 | −32.50901 | 0.148 | 0.0009 |
| VASP | r2scan+rvv10 (spin) | 500 | Ni1Cl2 | 21.144 | 12 | −27.15628 |  | 0.0125 |
| VASP | r2scan+rvv10 (spin) | 600 | Ni1Cl2 | 19.672 | 8 | −27.21132 | −0.010 | 0.0004 |
| VASP | r2scan+rvv10 | 500 | Ni1Cl2 | 19.672 | 12 | −25.72773 |  | 0.2777 |
| VASP | r2scan+rvv10 (spin) | 500 | Ni1Cl2 | 19.672 | 12 | −27.17567 |  | 0.0002 |
| VASP | r2scan+rvv10 (spin) | 500 | Ni2Cl4 | 19.672 | 18 | −54.31034 |  | 0.0279 |
| VASP | r2scan+rvv10 (spin) | 500 | Ni1Cl2 | 19.672 | 14 | −27.17697 |  | 0.0002 |
| VASP | r2scan+rvv10 (spin) | 500 | Ni2Cl4 | 19.672 | 8 | −54.35532 |  | 0.0013 |
| VASP | r2scan+rvv10 (spin) | 500 | Ni1Cl2 | 19.672 | 16 | −27.17627 |  | 0.0001 |
| VASP | r2scan+rvv10 (spin) | 500 | Ni2Cl4 | 19.672 | 21 | −54.31431 |  | 0.0327 |
| VASP | r2scan+rvv10 (spin) | 500 | Ni1Cl2 | 19.672 | 20 | −27.17695 |  | 0.0000 |
| VASP | r2scan+rvv10 (spin) | 500 | Ni4Cl8 | 19.672 | 5 | −108.70873 |  | 0.0063 |
| VASP | r2scan+rvv10 (spin) | 500 | Ni1Cl2 | 19.672 | 17 | −27.17619 |  | 0.0001 |
| VASP | r2scan+rvv10 (spin) | 600 | Ni1Cl2 | 19.672 | 49 | −27.21200 | 0.078 | 0.0010 |
| VASP | r2scan+rvv10 (spin) | 500 | Zn2Cl4 | 25.103 | 9 | −48.35465 |  | 0.0383 |
| VASP | r2scan+rvv10 | 600 | Zn2Cl4 | 23.543 | 6 | −48.38713 | 0.011 | 0.0022 |
| VASP | r2scan+rvv10 | 600 | Zn2Cl4 | 23.543 | 24 | −48.38867 | 0.087 | 0.0029 |
| VASP | r2scan+rvv10 (spin) | 500 | Ni2Cl4 | 21.002 | 14 | −53.88133 |  | 0.4537 |
| VASP | r2scan+rvv10 (spin) | 600 | Ni2Cl4 | 19.612 | 13 | −54.42179 | 0.090 | 0.0096 |
| VASP | r2scan+rvv10 (spin) | 600 | Ni2Cl4 | 19.647 | 12 | −54.42086 | 0.012 | 0.0017 |
| VASP | r2scan+rvv10 | 500 | Ni2Cl4 | 19.647 | 15 | −51.39817 |  | 0.2495 |
| VASP | r2scan+rvv10 (spin) | 500 | Ni2Cl4 | 19.647 | 15 | −54.35224 |  | 0.0032 |
| VASP | r2scan+rvv10 (spin) | 500 | Ni2Cl4 | 19.647 | 15 | −54.31040 |  | 0.0292 |
| VASP | r2scan+rvv10 (spin) | 500 | Ni4Cl8 | 19.647 | 11 | −108.63902 |  | 0.0171 |
| VASP | r2scan+rvv10 (spin) | 500 | Ni2Cl4 | 19.647 | 18 | −54.35334 |  | 0.0021 |
| VASP | r2scan+rvv10 (spin) | 500 | Ni4Cl8 | 19.647 | 10 | −108.71392 |  | 0.0002 |
| VASP | r2scan+rvv10 (spin) | 500 | Ni2Cl4 | 19.647 | 18 | −54.35302 |  | 0.0032 |
| VASP | r2scan+rvv10 (spin) | 600 | Ni4Cl8 | 19.535 | 6 | −108.85327 | 0.022 | 0.0025 |
| VASP | r2scan+rvv10 (spin) | 600 | Ni2Cl4 | 19.647 | 52 | −54.42253 | 0.051 | 0.0028 |
| VASP | r2scan+rvv10 (spin) | 500 | Ni2Cl4 | 21.002 | 39 | −53.88188 |  | 0.4531 |
| VASP | r2scan+rvv10 (spin) | 500 | Ni2Cl4 | 21.002 | 39 | −53.84478 |  | 0.4427 |
| VASP | r2scan+rvv10 (spin) | 500 | Ni4Cl8 | 21.002 | 21 | −107.77174 |  | 0.4533 |
| VASP | r2scan+rvv10 (spin) | 500 | Ni2Cl4 | 21.002 | 39 | −53.88163 |  | 0.4532 |
| VASP | r2scan+rvv10 (spin) | 500 | Zn12Cl24 | 26.457 | 4 | −289.82861 |  | 0.0721 |
| VASP | r2scan+rvv10 | 600 | Zn12Cl24 | 23.896 | 3 | −290.23111 | 0.047 | 0.0148 |
| VASP | r2scan+rvv10 | 600 | Zn12Cl24 | 23.896 | 11 | −290.23550 | 0.094 | 0.0148 |
| VASP | r2scan+rvv10 (spin) | 500 | Mn2Ni1Cl6 | 24.417 | 12 | −91.94048 |  | 0.0284 |
| VASP | r2scan+rvv10 (spin) | 600 | Mn2Ni1Cl6 | 21.600 | 9 | −92.13136 | 0.018 | 0.0111 |
| VASP | r2scan+rvv10 (spin) | 600 | Mn2Ni1Cl6 | 21.564 | 9 | −92.13244 | 0.001 | 0.0052 |
| VASP | r2scan+rvv10 (spin) | 500 | Mn2Ni1Cl6 | 21.564 | 9 | −92.07556 |  | 0.0645 |
| VASP | r2scan+rvv10 (spin) | 500 | Mn2Ni1Cl6 | 21.564 | 9 | −92.06991 |  | 0.0104 |
| VASP | r2scan+rvv10 (spin) | 500 | Mn2Ni1Cl6 | 21.564 | 9 | −92.06835 |  | 0.0238 |
| VASP | r2scan+rvv10 (spin) | 500 | Mn4Ni2Cl12 | 21.564 | 10 | −184.13516 |  | 0.0353 |
| VASP | r2scan+rvv10 (spin) | 500 | Mn2Ni1Cl6 | 21.564 | 13 | −92.07008 |  | 0.0103 |
| VASP | r2scan+rvv10 (spin) | 600 | Mn2Ni1Cl6 | 21.564 | 36 | −92.13940 | 0.052 | 0.0523 |
| VASP | r2scan+rvv10 (spin) | 500 | Mn2Ni1Cl6 | 24.417 | 20 | −91.94127 |  | 0.0288 |
| VASP | r2scan+rvv10 (spin) | 500 | Mn2Ni1Cl6 | 24.417 | 20 | −91.94570 |  | 0.0640 |
| VASP | r2scan+rvv10 (spin) | 500 | Mn2Ni1Cl6 | 24.417 | 20 | −91.93952 |  | 0.0366 |
| VASP | r2scan+rvv10 (spin) | 500 | Mn2Cl6 | 25.170 | 5 | −77.27524 |  | 0.0605 |
| VASP | r2scan+rvv10 (spin) | 600 | Mn2Cl6 | 22.748 | 10 | −77.42329 | 0.026 | 0.0038 |
| VASP | r2scan+rvv10 (spin) | 600 | Mn2Cl6 | 22.696 | 10 | −77.42313 | −0.010 | 0.0008 |
| VASP | r2scan+rvv10 (spin) | 500 | Mn2Cl6 | 22.696 | 18 | −77.23906 |  | 0.0419 |
| VASP | r2scan+rvv10 (spin) | 500 | Mn2Cl6 | 22.696 | 18 | −77.38594 |  | 0.0038 |
| VASP | r2scan+rvv10 (spin) | 500 | Mn4Cl12 | 22.696 | 9 | −154.68258 |  | 0.0513 |
| VASP | r2scan+rvv10 (spin) | 500 | Mn4Cl12 | 22.696 | 9 | −154.55038 |  | 0.0692 |
| VASP | r2scan+rvv10 (spin) | 500 | Mn4Cl12 | 22.696 | 34 | −154.65781 |  | 0.2696 |
| VASP | r2scan+rvv10 (spin) | 500 | Mn2Cl6 | 22.696 | 24 | −77.38564 |  | 0.0048 |
| VASP | r2scan+rvv10 (spin) | 500 | Mn4Cl12 | 22.696 | 28 | −154.68926 |  | 0.2315 |
| VASP | r2scan+rvv10 (spin) | 500 | Mn2Cl6 | 22.696 | 20 | −77.38670 |  | 0.0049 |
| VASP | r2scan+rvv10 (spin) | 500 | Mn2Cl6 | 22.692 | 36 | −77.38097 |  | 0.1357 |
| VASP | r2scan+rvv10 (spin) | 500 | Mn2Cl6 | 22.696 | 14 | −77.38577 |  | 0.0080 |
| VASP | r2scan+rvv10 (spin) | 500 | Mn2Cl6 | 22.692 | 36 | −77.38314 |  | 0.1656 |
| VASP | r2scan+rvv10 (spin) | 500 | Mn2Cl6 | 22.692 | 36 | −77.29582 |  | 0.7415 |
| VASP | r2scan+rvv10 (spin) | 500 | Mn2Cl6 | 22.692 | 36 | −77.30450 |  | 0.7705 |
| VASP | r2scan+rvv10 (spin) | 600 | Mn2Cl6 | 22.843 | 26 | −77.76913 | 0.021 | 0.0119 |
| VASP | r2scan+rvv10 (spin) | 500 | Mn2Cl6 | 25.170 | 15 | −77.27675 |  | 0.0590 |
| VASP | r2scan+rvv10 (spin) | 500 | Mn2Cl6 | 25.170 | 15 | −77.14027 |  | 0.0755 |
| VASP | r2scan+rvv10 (spin) | 500 | Mn4Cl12 | 25.170 | 9 | −154.52790 |  | 0.0574 |
| VASP | r2scan+rvv10 (spin) | 500 | Mn2Cl6 | 25.170 | 18 | −77.27559 |  | 0.0595 |
| VASP | r2scan+rvv10 (spin) | 500 | Mn2Cl6 | 22.843 | 26 | −77.67625 |  | 0.0660 |
| VASP | r2scan+rvv10 (spin) | 500 | Mn2Cl6 | 22.843 | 26 | −77.73883 |  | 0.0139 |
| VASP | r2scan+rvv10 (spin) | 500 | Mn4Cl12 | 22.843 | 13 | −155.39909 |  | 0.0700 |
| VASP | r2scan+rvv10 (spin) | 500 | Mn2O4 | 9.216 | 24 | −67.52365 |  | 0.0808 |
| VASP | r2scan+rvv10 (spin) | 600 | Mn2O4 | 9.145 | 24 | −67.55967 | 0.190 | 0.0027 |
| VASP | r2scan+rvv10 (spin) | 600 | Mn2O4 | 9.145 | 84 | −67.56318 | 0.190 | 0.0009 |
| VASP | r2scan+rvv10 | 500 | Mn2O4 | 9.145 | 36 | −64.30268 |  | 0.3755 |
| VASP | r2scan+rvv10 (spin) | 500 | Mn2O4 | 9.145 | 36 | −67.52875 |  | 0.0042 |
| VASP | r2scan+rvv10 (spin) | 500 | Mn2O4 | 9.145 | 36 | −67.63208 |  | 0.0850 |
| VASP | r2scan+rvv10 (spin) | 500 | Mn4O8 | 9.145 | 20 | −135.22859 |  | 0.2879 |
| VASP | r2scan+rvv10 (spin) | 500 | Mn2O4 | 9.145 | 40 | −67.52808 |  | 0.0040 |
| VASP | r2scan+rvv10 (spin) | 500 | Mn4O8 | 9.145 | 30 | −135.19733 |  | 0.1274 |
| VASP | r2scan+rvv10 (spin) | 500 | Mn2O4 | 9.145 | 39 | −67.52843 |  | 0.0041 |
| VASP | r2scan+rvv10 (spin) | 500 | Mn4O8 | 9.145 | 26 | −135.25930 |  | 0.0928 |
| VASP | r2scan+rvv10 (spin) | 500 | Mn4O8 | 9.145 | 36 | −135.24292 |  | 0.0984 |
| VASP | r2scan+rvv10 (spin) | 500 | Mn2O4 | 9.145 | 46 | −67.52791 |  | 0.0040 |
| VASP | r2scan+rvv10 (spin) | 600 | Mn4O8 | 9.107 | 8 | −135.30202 | 0.198 | 0.0148 |
| VASP | r2scan+rvv10 (spin) | 600 | Mn2O4 | 9.145 | 84 | −67.66625 | −1.633 | 0.0807 |
| VASP | r2scan+rvv10 (spin) | 500 | Cl12Ni2Mn2 | 23.937 | 6 | −144.12870 |  | 0.0878 |
| VASP | r2scan+rvv10 (spin) | 600 | Cl12Ni2Mn2 | 21.435 | 4 | −144.44838 | 0.056 | 0.0033 |
| VASP | r2scan+rvv10 (spin) | 600 | Cl12Ni2Mn2 | 21.443 | 4 | −144.44857 | 0.020 | 0.0019 |
| VASP | r2scan+rvv10 | 500 | Cl12Ni2Mn2 | 21.443 | 6 | −137.98253 |  | 0.6940 |
| VASP | r2scan+rvv10 (spin) | 500 | Cl12Ni2Mn2 | 21.443 | 6 | −144.34204 |  | 0.0054 |
| VASP | r2scan+rvv10 (spin) | 500 | Cl12Ni2Mn2 | 21.443 | 6 | −144.43563 |  | 0.0437 |
| VASP | r2scan+rvv10 (spin) | 500 | Cl12Ni2Mn2 | 21.443 | 6 | −144.34931 |  | 0.0018 |
| VASP | r2scan+rvv10 (spin) | 500 | Cl12Ni2Mn2 | 21.443 | 6 | −144.44082 |  | 0.0397 |
| VASP | r2scan+rvv10 (spin) | 500 | Cl24Ni4Mn4 | 21.443 | 10 | −288.81189 |  | 0.0626 |
| VASP | r2scan+rvv10 (spin) | 500 | Cl12Ni2Mn2 | 21.443 | 8 | −144.34301 |  | 0.0050 |
| VASP | r2scan+rvv10 (spin) | 600 | Cl12Ni2Mn2 | 21.443 | 12 | −144.54580 | −0.012 | 0.0398 |
| VASP | r2scan+rvv10 (spin) | 500 | Cl12Ni2Mn2 | 23.937 | 9 | −144.12937 |  | 0.0864 |
| VASP | r2scan+rvv10 (spin) | 500 | Cl12Ni2Mn2 | 23.937 | 9 | −144.21504 |  | 0.0630 |
| VASP | r2scan+rvv10 (spin) | 500 | Cl12Ni2Mn2 | 23.937 | 9 | −144.13114 |  | 0.0854 |
| VASP | r2scan+rvv10 (spin) | 500 | Mn2O4 | 9.253 | 18 | −67.52292 |  | 0.0114 |
| VASP | r2scan+rvv10 (spin) | 600 | Mn2O4 | 9.175 | 18 | −67.55778 | 0.275 | 0.0005 |
| VASP | r2scan+rvv10 (spin) | 600 | Mn2O4 | 9.175 | 54 | −67.55910 | 0.184 | 0.0011 |
| VASP | r2scan+rvv10 | 500 | Mn2O4 | 9.175 | 26 | −64.34221 |  | 0.2626 |
| VASP | r2scan+rvv10 (spin) | 500 | Mn2O4 | 9.175 | 26 | −67.52612 |  | 0.0024 |
| VASP | r2scan+rvv10 (spin) | 500 | Mn2O4 | 9.175 | 26 | −67.63967 |  | 0.0389 |
| VASP | r2scan+rvv10 (spin) | 500 | Mn4O8 | 9.175 | 13 | −135.23118 |  | 0.3013 |
| VASP | r2scan+rvv10 (spin) | 500 | Mn4O8 | 9.175 | 20 | −135.19635 |  | 0.1008 |
| VASP | r2scan+rvv10 (spin) | 500 | Mn4O8 | 9.175 | 16 | −135.24949 |  | 0.0899 |
| VASP | r2scan+rvv10 (spin) | 500 | Mn4O8 | 9.175 | 32 | −135.26540 |  | 0.0790 |
| VASP | r2scan+rvv10 (spin) | 500 | Mn2O4 | 9.175 | 30 | −67.52631 |  | 0.0034 |
| VASP | r2scan+rvv10 (spin) | 500 | Mn2O4 | 10.470 | 33 | −66.82555 |  | 0.4854 |
| VASP | r2scan+rvv10 (spin) | 500 | Mn2O4 | 10.470 | 33 | −66.86785 |  | 0.4736 |
| VASP | r2scan+rvv10 (spin) | 500 | Mn4O8 | 10.470 | 18 | −133.70891 |  | 0.5260 |
| VASP | r2scan+rvv10 (spin) | 600 | Mn4O8 | 9.128 | 6 | −135.30374 | 0.023 | 0.0062 |
| VASP | r2scan+rvv10 (spin) | 600 | Mn2O4 | 9.175 | 54 | −67.67277 | −1.566 | 0.0435 |
| VASP | r2scan+rvv10 (spin) | 500 | Mn3Cu1Cl8 | 24.711 | 7 | −121.44918 |  | 0.0552 |
| VASP | r2scan+rvv10 (spin) | 600 | Mn3Cu1Cl8 | 21.930 | 10 | −121.66032 | −0.077 | 0.0103 |
| VASP | r2scan+rvv10 (spin) | 600 | Mn3Cu1Cl8 | 21.846 | 10 | −121.66045 | 0.017 | 0.0035 |
| VASP | r2scan+rvv10 (spin) | 500 | Mn3Cu1Cl8 | 21.846 | 21 | −121.65394 |  | 0.0409 |
| VASP | r2scan+rvv10 (spin) | 500 | Mn3Cu1Cl8 | 21.846 | 21 | −121.61820 |  | 0.0291 |
| VASP | r2scan+rvv10 (spin) | 500 | Mn3Cu1Cl8 | 21.846 | 21 | −121.62725 |  | 0.0353 |
| VASP | r2scan+rvv10 (spin) | 500 | Mn3Cu1Cl8 | 21.846 | 31 | −121.61756 |  | 0.0405 |
| VASP | r2scan+rvv10 (spin) | 500 | Mn3Cu1Cl8 | 21.846 | 21 | −121.60996 |  | 0.0196 |
| VASP | r2scan+rvv10 (spin) | 500 | Mn6Cu2Cl16 | 21.846 | 12 | −243.30207 |  | 0.0651 |
| VASP | r2scan+rvv10 (spin) | 500 | Mn3Cu1Cl8 | 21.846 | 21 | −121.61896 |  | 0.0222 |
| VASP | r2scan+rvv10 (spin) | 600 | Mn3Cu1Cl8 | 21.846 | 57 | −121.69288 | 0.049 | 0.0404 |
| VASP | r2scan+rvv10 (spin) | 500 | Mn3Cu1Cl8 | 24.711 | 17 | −121.44472 |  | 0.0453 |
| VASP | r2scan+rvv10 (spin) | 500 | Mn3Cu1Cl8 | 24.711 | 17 | −121.42667 |  | 0.0512 |
| VASP | r2scan+rvv10 (spin) | 500 | Mn3Cu1Cl8 | 24.711 | 17 | −121.45276 |  | 0.0476 |
| VASP | r2scan+rvv10 (spin) | 500 | Mn3Cu1Cl8 | 24.711 | 17 | −121.47673 |  | 0.0611 |
| VASP | r2scan+rvv10 (spin) | 500 | Cl12Mn2Zn2 | 25.222 | 6 | −137.97814 |  | 0.0884 |
| VASP | r2scan+rvv10 (spin) | 600 | Cl12Mn2Zn2 | 22.611 | 4 | −138.20880 | 0.046 | 0.0211 |
| VASP | r2scan+rvv10 (spin) | 600 | Cl12Mn2Zn2 | 22.567 | 4 | −138.20852 | −0.024 | 0.0024 |
| VASP | r2scan+rvv10 | 500 | Cl12Mn2Zn2 | 22.567 | 6 | −133.07719 |  | 0.2718 |
| VASP | r2scan+rvv10 (spin) | 500 | Cl12Mn2Zn2 | 22.567 | 6 | −138.16584 |  | 0.0057 |
| VASP | r2scan+rvv10 (spin) | 500 | Cl12Mn2Zn2 | 22.567 | 6 | −138.16792 |  | 0.0033 |
| VASP | r2scan+rvv10 (spin) | 500 | Cl24Mn4Zn4 | 22.567 | 10 | −276.33783 |  | 0.0097 |
| VASP | r2scan+rvv10 (spin) | 500 | Cl12Mn2Zn2 | 22.567 | 8 | −138.16707 |  | 0.0058 |
| VASP | r2scan+rvv10 (spin) | 600 | Cl12Mn2Zn2 | 22.567 | 12 | −138.21126 | 0.091 | 0.0065 |
| VASP | r2scan+rvv10 (spin) | 500 | Cl12Mn2Zn2 | 25.222 | 9 | −137.98079 |  | 0.0873 |
| VASP | r2scan+rvv10 (spin) | 500 | Cl12Mn2Zn2 | 25.222 | 9 | −137.98124 |  | 0.0898 |
| VASP | r2scan+rvv10 (spin) | 500 | Cl24Mn4Zn4 | 25.222 | 11 | −275.96365 |  | 0.0901 |
